# The study of a defect in HSE06 for S9: Ra2HoIn2I13

Its self-consistent runs, the preliminary ones and those for corrections included. Energies and band edges depend on the cutoff and k-points, and different programs and functionals share no zero. A gap that is reported also takes in k-points off these meshes
| Program | Functional | Cutoff (eV) | Cell | Å³/atom | k-points | Energy (eV) | Band edges on its mesh (eV) | Pressure (GPa) | Largest force (eV/Å) |
| --- | --- | --- | --- | --- | --- | --- | --- | --- | --- |
| VASP | r2scan (4f in the core) | 600 | Ra4Ho2In4I26 | 47.094 | 6 | −1099.74433 |  | 0.473 | 0.0382 |
| VASP | r2scan (4f in the core) | 600 | Ra4Ho2In4I26 | 47.094 | 20 | −1099.74622 |  | 0.474 | 0.0387 |
| VASP | r2scan (4f in the core) | 600 | Ra4Ho2In4I26 | 47.094 | 20 | −1099.74620 |  | 0.467 | 0.0368 |
| Our DFT code | hse06 (4f in the core) | 500 | Ra4Ho2In4I26 | 47.094 | 3 | −246858.54318 | 3.5961 6.7654 |  |  |
| VASP | r2scan (4f in the core) | 600 | Ra4Ho2In4I26 | 47.094 | 10 | −1099.74629 |  | 0.476 | 0.0389 |
| VASP | r2scan (4f in the core) | 330 | Ra4Ho2In4I26 | 47.094 | 10 | −1099.56411 |  | 0.398 | 0.0349 |
| VASP | r2scan+rvv10 (4f in the core) | 330 | Ra4Ho2In4I26 | 47.094 | 10 | −1089.37198 |  | −0.110 | 0.0299 |
| VASP | hse06 (4f in the core) | 330 | Ra4Ho2In4I26 | 47.094 | 1 | −125.70586 |  |  |  |
| Our DFT code | hse06 (4f in the core) | 500 | Ra4Ho2In4I26 | 47.094 | 1 | −246858.34490 | 3.5891 6.7729 |  |  |
| Our DFT code | pbesol (4f in the core) | 500 | Ra4Ho2In4I26 | 47.094 | 6 | −292304.16907 | 3.9882 6.0846 | −0.434 | 0.1919 |
| Our DFT code | pbesol (4f in the core) | 500 | Ra4Ho2In4I26 | 47.094 | 20 | −292304.17223 | 3.9880 6.0846 | −0.435 | 0.1914 |
| Our DFT code | pbesol (4f in the core) | 500 | Ra4Ho2In4I26 | 47.094 | 20 | −292304.17223 | 3.9880 6.0846 |  |  |
| Our DFT code | pbesol (4f in the core) | 500 | Ra4Ho2In4I26 | 47.094 | 7 | −292304.17162 | 3.9676 6.0846 |  |  |

Its other runs
| Program | Run | Functional | Cutoff or basis | Atoms | k-mesh | Charge | Energy (eV) | Levels round the gap (eV) |
| --- | --- | --- | --- | --- | --- | --- | --- | --- |
| VASP | supercell | pbesol | 300 eV | 72 | one point |  | −225.63561 | 1.051 1.061 3.321 3.329 |
| VASP | supercell | pbesol | 300 eV | 73 | one point | +3 | −234.14529 | 1.298 1.417 1.858 2.759 |
| VASP | supercell | pbesol | 300 eV | 73 | one point | +3 | −234.31462 | 1.182 1.336 1.980 3.049 |
| VASP | supercell | pbesol | 300 eV | 73 | one point | +1 | −230.97824 | 1.225 1.315 3.326 3.379 |
| VASP | supercell | pbesol | 300 eV | 73 | one point | +1 | −230.97837 | 1.218 1.292 3.324 3.376 |
| VASP | supercell | pbesol | 300 eV | 73 | one point | -1 | −225.32978 | 1.910 2.350 3.295 3.370 |
| VASP | supercell | pbesol | 300 eV | 73 | one point | -1 | −225.31217 | 1.910 2.318 3.305 3.377 |
| VASP | supercell | pbesol | 300 eV | 73 | one point | -3 | −220.18480 | 1.833 2.130 3.233 3.342 |
| VASP | supercell | pbesol | 300 eV | 73 | one point | -3 | −219.82141 | 1.958 2.259 3.272 3.341 |
| VASP | supercell | pbesol | 300 eV | 73 | one point | -2 | −222.28519 | 2.301 2.716 3.289 3.348; 1.970 2.307 2.942 3.295 |
| VASP | supercell | pbesol | 300 eV | 73 | one point |  | −227.79862 | 1.433 3.042 3.112 3.369; 1.165 1.447 3.165 3.232 |
| VASP | supercell | pbesol | 300 eV | 73 | one point |  | −227.90622 | 1.495 2.587 3.320 3.394; 1.304 1.511 2.827 3.325 |
| VASP | supercell | pbesol | 300 eV | 73 | one point | +2 | −232.52661 | 1.253 1.581 3.175 3.289; 1.146 1.254 1.774 3.195 |
| VASP | supercell | r2scan+rvv10 | 330 eV | 72 | one point |  | −2178.74674 | 1.045 1.048 3.726 3.729 |
| VASP | supercell | r2scan+rvv10 | 330 eV | 73 | one point | +1 | −2203.51061 | 1.233 1.324 3.757 3.804 |
| VASP | supercell | r2scan+rvv10 | 330 eV | 73 | one point | -1 | −2197.17827 | 2.000 2.549 3.705 3.787 |
| VASP | supercell | r2scan+rvv10 | 330 eV | 73 | one point | -2 | −2193.83209 | 2.535 2.834 3.755 3.777; 2.081 2.541 3.351 3.759 |
| VASP | supercell | r2scan+rvv10 | 330 eV | 73 | one point |  | −2200.03905 | 1.498 2.709 3.722 3.788; 1.389 1.518 3.264 3.728 |
| VASP | supercell | r2scan+rvv10 | 330 eV | 73 | one point | +2 | −2205.13047 | 1.275 1.598 3.638 3.704; 1.187 1.276 2.051 3.658 |
